# A search for the first reaction for InCl3: In4TeCl16

Its self-consistent runs, the preliminary ones and those for corrections included. Energies and band edges depend on the cutoff and k-points, and different programs and functionals share no zero
| Program | Functional | Cutoff (eV) | Cell | Å³/atom | k-points | Energy (eV) | Pressure (GPa) | Largest force (eV/Å) |
| --- | --- | --- | --- | --- | --- | --- | --- | --- |
| VASP | r2scan+rvv10 (spin) | 500 | Cl4 | 29.159 | 15 | −23.65406 |  | 0.0891 |
| VASP | r2scan+rvv10 | 600 | Cl4 | 25.712 | 12 | −23.71812 | 0.001 | 0.0038 |
| VASP | r2scan+rvv10 | 600 | Cl4 | 25.576 | 12 | −23.72197 | 0.000 | 0.0074 |
| VASP | r2scan+rvv10 | 600 | Cl4 | 25.576 | 42 | −23.72262 | 0.094 | 0.0053 |
| VASP | r2scan+rvv10 (spin) | 500 | In12Cl28 | 32.895 | 4 | −477.74116 |  | 0.0814 |
| VASP | r2scan+rvv10 | 600 | In12Cl28 | 29.282 | 3 | −478.47429 | −0.041 | 0.0201 |
| VASP | r2scan+rvv10 | 600 | In12Cl28 | 29.158 | 3 | −478.47555 | −0.001 | 0.0040 |
| VASP | r2scan+rvv10 | 600 | In12Cl28 | 29.158 | 10 | −478.47172 | 0.063 | 0.0044 |
| VASP | r2scan+rvv10 | 600 | O1H2 | 650.000 | 1 | −15.06425 | −0.002 | 0.0013 |
| VASP | r2scan+rvv10 | 600 | O1H2 | 650.000 | 1 | −15.06427 | −0.002 | 0.0012 |
| VASP | r2scan+rvv10 (spin) | 500 | H24O12 | 7.553 | 6 | −189.25167 |  | 0.1471 |
| VASP | r2scan+rvv10 | 600 | H24O12 | 7.623 | 6 | −189.36414 | 0.038 | 0.0126 |
| VASP | r2scan+rvv10 | 600 | H24O12 | 7.623 | 16 | −189.36346 | −0.243 | 0.0133 |
| VASP | r2scan+rvv10 (spin) | 500 | H24O12 | 7.799 | 6 | −189.14530 |  | 0.1302 |
| VASP | r2scan+rvv10 | 600 | H24O12 | 7.701 | 6 | −189.29031 | 0.011 | 0.0062 |
| VASP | r2scan+rvv10 | 600 | H24O12 | 7.701 | 18 | −189.29003 | −0.193 | 0.0065 |
| VASP | r2scan+rvv10 (spin) | 500 | H8O4 | 6.227 | 12 | −63.04217 |  | 0.1829 |
| VASP | r2scan+rvv10 | 600 | H8O4 | 6.064 | 12 | −63.09340 | 0.126 | 0.0226 |
| VASP | r2scan+rvv10 | 600 | H8O4 | 6.064 | 40 | −63.09294 | −0.169 | 0.0225 |
| VASP | r2scan+rvv10 (spin) | 500 | H36Cl4O16 | 9.256 | 7 | −295.99310 |  | 0.1437 |
| VASP | r2scan+rvv10 | 600 | H36Cl4O16 | 8.601 | 6 | −296.27605 | −0.022 | 0.0115 |
| VASP | r2scan+rvv10 | 600 | H36Cl4O16 | 8.601 | 26 | −296.27695 | −0.146 | 0.0116 |
| VASP | r2scan+rvv10 (spin) | 500 | In4H12O12 | 9.056 | 6 | −238.44565 |  | 0.1404 |
| VASP | r2scan+rvv10 | 600 | In4H12O12 | 8.924 | 6 | −238.50581 | 0.041 | 0.0223 |
| VASP | r2scan+rvv10 | 600 | In4H12O12 | 8.924 | 23 | −238.50640 | 0.025 | 0.0239 |
| VASP | r2scan+rvv10 (spin) | 500 | H52Cl4O24 | 9.367 | 4 | −421.79931 |  | 0.1964 |
| VASP | r2scan+rvv10 | 600 | H52Cl4O24 | 8.421 | 4 | −422.33234 | 0.020 | 0.0204 |
| VASP | r2scan+rvv10 | 600 | H52Cl4O24 | 8.421 | 13 | −422.33491 | −0.116 | 0.0198 |
